# Carrier masses: Na3Hg2HN6O19, polymorph S4

The nominal charges in Na3Hg2HN6O19 are Na +1, Hg +2, H +1, N +5 and O -2.

Band edges (VASP, r²SCAN without spin–orbit coupling; interpolated by BoltzTraP2)
| State | Share that it stands for at 300 K | k-points | Valence top (eV) | Conduction bottom (eV) | Gap (eV) | Fit's miss at held-out points (meV) |
| --- | --- | --- | --- | --- | --- | --- |
| S4 | 1.00 | 56 | 0.822 | 3.824 | 3.002 | 0.7 |

Effective masses at 300 K and a net doping of 10¹⁷ per cm³, in mₑ (BoltzTraP2; the conductivity mass is the harmonic mean of three perpendicular axes; k and [u v w], a lattice direction within 8°, refer to the cell that was run, which may be oblique and unlike the conventional one, and directions in round brackets are Cartesian in its frame; ± is the largest change with a tenth of the k-points left out)
| State | Carriers | Edge's character in the run that relaxed the cell | Edge at k | Valleys there, with spin | Band's width (eV) | Conductivity mass | Lightest | Heaviest | Density-of-states mass |
| --- | --- | --- | --- | --- | --- | --- | --- | --- | --- |
| S4 | holes | O p 97% | (0.5, 0, 0.5) | 2 | 0.05 | over 30 | 28 along [0 1 0] | over 30 along [0 0 1] | flat |
| S4 | electrons | Hg s 41%, O p 34%, O s 12% | (0, 0, 0) | 2 | 0.08 | 12.6 ± 0.2 | 5.0 along [0 0 1] | over 30 along [1 0 0] | 10 |

The undoped crystal, with the gap for atoms at rest widened by 3.82 eV, as the dielectric-dependent hybrid of r²SCAN widens it
| State | T (K) | Gap (eV) | N_c (per cm³) | N_v (per cm³) | Carriers of each kind (per cm³) |
| --- | --- | --- | --- | --- | --- |
| S4 | 300 | 6.82 | 8.1×10²⁰ | 1.6×10²¹ | 6.3×10⁻³⁷ |
| S4 | 600 | 6.82 | 1.9×10²¹ | 3.0×10²¹ | 5.5×10⁻⁸ |
| S4 | 900 | 6.82 | 2.6×10²¹ | 4.2×10²¹ | 270 |

No mobility from the Boltzmann equation
For holes: The holes' conductivity mass is over 3 electron masses, so they would go only about an atomic spacing between collisions, and band transport doesn't describe them.
For electrons: The electrons' conductivity mass is over 3 electron masses, so they would go only about an atomic spacing between collisions, and band transport doesn't describe them.

Wall time and hardware
VASP, r²SCAN, the density and the bands at 56 k-points, with their fit; 62 atoms; 2444 s on 60 CPUs (AMD EPYC)
BoltzTraP2, four fits of the bands with their transport sums; 62 atoms; 16 s on 4 CPUs (Intel Xeon)
BoltzTraP2, one fit with the sums for the Hall factor; 62 atoms; 13 s on 16 CPUs (Intel Xeon @ 2.80GHz)
